# A search for the whole electrode reaction for S2: MgCu2Se3O8

Its self-consistent runs, the preliminary ones and those for corrections included. Energies and band edges depend on the cutoff and k-points, and different programs and functionals share no zero
| Program | Functional | Cutoff (eV) | Cell | Å³/atom | k-points | Energy (eV) | Pressure (GPa) | Largest force (eV/Å) |
| --- | --- | --- | --- | --- | --- | --- | --- | --- |
| VASP | r2scan+rvv10 (spin) | 500 | Cu2O2 | 10.677 | 42 | −35.73753 |  | 0.0055 |
| VASP | r2scan+rvv10 (spin) | 600 | Cu2O2 | 10.638 | 57 | −35.72753 | −0.049 | 0.0028 |
| VASP | r2scan+rvv10 | 500 | Cu2O2 | 10.638 | 86 | −35.61277 |  | 0.0047 |
| VASP | r2scan+rvv10 (spin) | 500 | Cu2O2 | 10.638 | 86 | −35.73979 |  | 0.0046 |
| VASP | r2scan+rvv10 (spin) | 500 | Cu2O2 | 10.638 | 86 | −35.78829 |  | 0.0045 |
| VASP | r2scan+rvv10 (spin) | 500 | Cu4O4 | 10.638 | 48 | −71.57899 |  | 0.0021 |
| VASP | r2scan+rvv10 (spin) | 500 | Cu4O4 | 10.638 | 48 | −71.57279 |  | 0.0023 |
| VASP | r2scan+rvv10 (spin) | 500 | Cu4O4 | 10.638 | 50 | −71.60525 |  | 0.1669 |
| VASP | r2scan+rvv10 (spin) | 500 | Cu2O2 | 10.638 | 95 | −35.73916 |  | 0.0037 |
| VASP | r2scan+rvv10 (spin) | 500 | Cu8O8 | 10.638 | 24 | −143.19536 |  | 0.0030 |
| VASP | r2scan+rvv10 (spin) | 500 | Cu4O4 | 10.638 | 44 | −71.63943 |  | 0.0031 |
| VASP | r2scan+rvv10 (spin) | 500 | Cu2O2 | 10.638 | 88 | −35.73871 |  | 0.0046 |
| VASP | r2scan+rvv10 (spin) | 600 | Cu4O4 | 10.655 | 21 | −71.61340 | 0.177 | 0.0060 |
| VASP | r2scan+rvv10 | 600 | Cu2O2 | 10.623 | 57 | −35.60779 | −0.073 | 0.0115 |
| VASP | r2scan+rvv10 (spin) | 600 | Cu4O4 | 10.655 | 58 | −71.61332 | −0.104 | 0.0072 |
| VASP | r2scan+rvv10 | 600 | Cu2O2 | 10.623 | 728 | −35.60753 | −0.034 | 0.0119 |
| VASP | r2scan+rvv10 (spin) | 500 | Cu2Se4 | 19.558 | 16 | −78.63233 |  | 0.0204 |
| VASP | r2scan+rvv10 | 600 | Cu2Se4 | 19.260 | 20 | −78.58261 | −0.057 | 0.0054 |
| VASP | r2scan+rvv10 (spin) | 500 | Cu2Se4 | 19.260 | 45 | −78.63601 |  | 0.0057 |
| VASP | r2scan+rvv10 | 500 | Cu2Se4 | 19.260 | 45 | −78.63601 |  | 0.0052 |
| VASP | r2scan+rvv10 | 600 | Cu2Se4 | 19.260 | 81 | −78.63575 | −0.075 | 0.0221 |
| VASP | r2scan+rvv10 (spin) | 500 | Cu8Se8O24 | 12.931 | 6 | −369.04888 |  | 0.5861 |
| VASP | r2scan+rvv10 (spin) | 600 | Cu8Se8O24 | 12.491 | 6 | −369.20756 | −0.095 | 0.0059 |
| VASP | r2scan+rvv10 (spin) | 600 | Cu8Se8O24 | 12.491 | 22 | −369.20939 | −0.033 | 0.0094 |
| VASP | r2scan+rvv10 | 500 | Cu8Se8O24 | 12.491 | 9 | −367.02840 |  | 0.7482 |
| VASP | r2scan+rvv10 (spin) | 500 | Cu8Se8O24 | 12.491 | 9 | −369.27782 |  | 0.0231 |
| VASP | r2scan+rvv10 (spin) | 500 | Cu8Se8O24 | 12.491 | 9 | −369.39935 |  | 0.1947 |
| VASP | r2scan+rvv10 (spin) | 500 | Cu8Se8O24 | 12.491 | 9 | −369.24737 |  | 0.0429 |
| VASP | r2scan+rvv10 (spin) | 500 | Cu8Se8O24 | 12.491 | 9 | −369.42668 |  | 0.1843 |
| VASP | r2scan+rvv10 (spin) | 500 | Cu8Se8O24 | 12.491 | 9 | −369.44989 |  | 0.1802 |
| VASP | r2scan+rvv10 (spin) | 600 | Cu8Se8O24 | 12.524 | 5 | −369.40194 | 0.022 | 0.0282 |
| VASP | r2scan+rvv10 (spin) | 500 | Mg16Se16O48 | 13.776 | 4 | −714.86198 |  | 0.2123 |
| VASP | r2scan+rvv10 | 600 | Mg16Se16O48 | 13.354 | 3 | −715.04296 | −0.014 | 0.0189 |
| VASP | r2scan+rvv10 | 600 | Mg16Se16O48 | 13.354 | 9 | −715.04381 | −0.020 | 0.0185 |
| VASP | r2scan+rvv10 (spin) | 500 | Mg2Cu4 | 14.045 | 8 | −50.67443 |  | 0.0000 |
| VASP | r2scan+rvv10 | 600 | Mg2Cu4 | 13.912 | 10 | −50.76706 | 0.130 | 0.0000 |
| VASP | r2scan+rvv10 (spin) | 500 | Mg2Cu4 | 13.912 | 20 | −50.93798 |  | 0.0000 |
| VASP | r2scan+rvv10 | 500 | Mg2Cu4 | 13.912 | 20 | −50.93797 |  | 0.0000 |
| VASP | r2scan+rvv10 | 600 | Mg2Cu4 | 13.912 | 29 | −50.93462 | −0.297 | 0.0000 |
| VASP | r2scan+rvv10 (spin) | 500 | Li2O1 | 7.961 | 16 | −19.90133 |  | 0.0000 |
| VASP | r2scan+rvv10 | 600 | Li2O1 | 7.968 | 10 | −19.90801 | 0.002 | 0.0000 |
| VASP | r2scan+rvv10 | 600 | Li2O1 | 7.968 | 35 | −19.90823 | 0.003 | 0.0000 |
| VASP | r2scan+rvv10 (spin) | 500 | Li2Se1 | 17.959 | 10 | −26.54861 |  | 0.0000 |
| VASP | r2scan+rvv10 | 600 | Li2Se1 | 17.710 | 8 | −26.54874 | −0.004 | 0.0000 |
| VASP | r2scan+rvv10 | 600 | Li2Se1 | 17.710 | 20 | −26.55889 | −0.231 | 0.0000 |
| VASP | r2scan+rvv10 (spin) | 500 | Li1Cu15 | 11.472 | 9 | −162.29199 |  | 0.0247 |
| VASP | r2scan+rvv10 | 600 | Li1Cu15 | 11.333 | 9 | −162.22383 | 0.103 | 0.0018 |
| VASP | r2scan+rvv10 (spin) | 500 | Li1Cu15 | 11.333 | 24 | −162.35591 |  | 0.0538 |
| VASP | r2scan+rvv10 | 500 | Li1Cu15 | 11.333 | 24 | −162.35590 |  | 0.0540 |
| VASP | r2scan+rvv10 | 600 | Li1Cu15 | 11.333 | 39 | −162.23063 | −0.337 | 0.0345 |
| VASP | r2scan+rvv10 (spin) | 500 | Li16O8 | 7.962 | 12 | −159.20865 |  | 0.0279 |
| VASP | r2scan+rvv10 | 600 | Li16O8 | 7.965 | 8 | −159.26018 | −0.021 | 0.0316 |
| VASP | r2scan+rvv10 | 600 | Li16O8 | 7.965 | 27 | −159.26097 | −0.023 | 0.0314 |
| VASP | r2scan+rvv10 (spin) | 500 | Mg1O1 | 9.263 | 16 | −15.89598 |  | 0.0000 |
| VASP | r2scan+rvv10 | 600 | Mg1O1 | 9.173 | 16 | −15.89379 | 0.041 | 0.0000 |
| VASP | r2scan+rvv10 | 600 | Mg1O1 | 9.173 | 47 | −15.89402 | 0.042 | 0.0000 |
